# Phonons of F2-1 in DFT: Ba12Mg7Be2As6Cl24

Calculated with VASP (r²SCAN+rVV10) and phonopy.

## The displacements

| Run | Atom | Displacement (Å) | Energy above the undisplaced cell (meV) | Restoring force over displacement (eV/Å²) | Electronic steps |
| --- | --- | --- | --- | --- | --- |
| 1 | Be 1 | 0.0200 −0.0000 0.0000 | 0.86 | 4.116 | 13 |
| 2 | Be 1 | 0.0003 0.0200 −0.0000 | 1.25 | 6.449 | 13 |
| 3 | Be 1 | 0.0018 0.0026 0.0197 | 1.02 | 5.103 | 13 |
| 4 | Be 2 | 0.0200 −0.0000 0.0000 | 1.57 | 8.164 | 13 |
| 5 | Be 2 | 0.0003 0.0200 −0.0000 | 1.90 | 9.520 | 13 |
| 6 | Be 2 | 0.0018 0.0026 0.0197 | 0.94 | 4.411 | 13 |
| 7 | Mg 3 | 0.0200 −0.0000 0.0000 | 1.02 | 4.914 | 13 |
| 8 | Mg 3 | 0.0003 0.0200 −0.0000 | 0.74 | 3.892 | 13 |
| 9 | Mg 3 | 0.0018 0.0026 0.0197 | 1.54 | 7.622 | 13 |
| 10 | Mg 4 | 0.0200 −0.0000 0.0000 | 0.96 | 4.817 | 13 |
| 11 | Mg 4 | 0.0003 0.0200 −0.0000 | 1.25 | 6.260 | 13 |
| 12 | Mg 4 | 0.0018 0.0026 0.0197 | 1.17 | 6.209 | 13 |
| 13 | Mg 5 | 0.0200 −0.0000 0.0000 | 0.73 | 3.935 | 13 |
| 14 | Mg 5 | 0.0003 0.0200 −0.0000 | 1.37 | 6.422 | 13 |
| 15 | Mg 5 | 0.0018 0.0026 0.0197 | 1.16 | 5.594 | 13 |
| 16 | Mg 6 | 0.0200 −0.0000 0.0000 | 1.08 | 5.337 | 13 |
| 17 | Mg 6 | 0.0003 0.0200 −0.0000 | 1.36 | 6.636 | 13 |
| 18 | Mg 6 | 0.0018 0.0026 0.0197 | 1.32 | 6.561 | 13 |
| 19 | Mg 7 | 0.0200 −0.0000 0.0000 | 1.20 | 5.924 | 13 |
| 20 | Mg 7 | 0.0003 0.0200 −0.0000 | 1.00 | 5.162 | 13 |
| 21 | Mg 7 | 0.0018 0.0026 0.0197 | 1.50 | 7.157 | 13 |
| 22 | Mg 8 | 0.0200 −0.0000 0.0000 | 1.13 | 5.852 | 13 |
| 23 | Mg 8 | 0.0003 0.0200 −0.0000 | 1.00 | 5.085 | 13 |
| 24 | Mg 8 | 0.0018 0.0026 0.0197 | 1.68 | 8.420 | 13 |
| 25 | Mg 9 | 0.0200 −0.0000 0.0000 | 1.38 | 6.083 | 13 |
| 26 | Mg 9 | 0.0003 0.0200 −0.0000 | 1.21 | 6.616 | 13 |
| 27 | Mg 9 | 0.0018 0.0026 0.0197 | 1.65 | 7.972 | 13 |
| 28 | Cl 10 | 0.0200 −0.0000 0.0000 | 0.65 | 3.168 | 13 |
| 29 | Cl 10 | 0.0003 0.0200 −0.0000 | 0.36 | 1.818 | 13 |
| 30 | Cl 10 | 0.0018 0.0026 0.0197 | 1.13 | 6.009 | 13 |
| 31 | Cl 11 | 0.0200 −0.0000 0.0000 | 0.40 | 2.013 | 13 |
| 32 | Cl 11 | 0.0003 0.0200 −0.0000 | 0.64 | 3.120 | 13 |
| 33 | Cl 11 | 0.0018 0.0026 0.0197 | 0.82 | 3.776 | 13 |
| 34 | Cl 12 | 0.0200 −0.0000 0.0000 | 0.60 | 2.929 | 13 |
| 35 | Cl 12 | 0.0003 0.0200 −0.0000 | 0.55 | 2.797 | 13 |
| 36 | Cl 12 | 0.0018 0.0026 0.0197 | 0.49 | 2.506 | 13 |
| 37 | Cl 13 | 0.0200 −0.0000 0.0000 | 0.58 | 2.963 | 13 |
| 38 | Cl 13 | 0.0003 0.0200 −0.0000 | 0.55 | 2.613 | 13 |
| 39 | Cl 13 | 0.0018 0.0026 0.0197 | 0.68 | 3.321 | 13 |
| 40 | Cl 14 | 0.0200 −0.0000 0.0000 | 0.53 | 2.670 | 13 |
| 41 | Cl 14 | 0.0003 0.0200 −0.0000 | 0.53 | 2.621 | 13 |
| 42 | Cl 14 | 0.0018 0.0026 0.0197 | 0.39 | 1.889 | 13 |
| 43 | Cl 15 | 0.0200 −0.0000 0.0000 | 0.53 | 2.719 | 13 |
| 44 | Cl 15 | 0.0003 0.0200 −0.0000 | 0.55 | 2.752 | 13 |
| 45 | Cl 15 | 0.0018 0.0026 0.0197 | 0.46 | 2.431 | 13 |
| 46 | Cl 16 | 0.0200 −0.0000 0.0000 | 0.34 | 1.772 | 13 |
| 47 | Cl 16 | 0.0003 0.0200 −0.0000 | 0.57 | 2.783 | 13 |
| 48 | Cl 16 | 0.0018 0.0026 0.0197 | 1.19 | 5.633 | 13 |
| 49 | Cl 17 | 0.0200 −0.0000 0.0000 | 0.58 | 2.743 | 13 |
| 50 | Cl 17 | 0.0003 0.0200 −0.0000 | 0.37 | 1.924 | 13 |
| 51 | Cl 17 | 0.0018 0.0026 0.0197 | 0.78 | 4.205 | 13 |
| 52 | Cl 18 | 0.0200 −0.0000 0.0000 | 0.64 | 3.192 | 13 |
| 53 | Cl 18 | 0.0003 0.0200 −0.0000 | 0.69 | 3.445 | 13 |
| 54 | Cl 18 | 0.0018 0.0026 0.0197 | 0.60 | 3.235 | 13 |
| 55 | Cl 19 | 0.0200 −0.0000 0.0000 | 0.65 | 3.201 | 13 |
| 56 | Cl 19 | 0.0003 0.0200 −0.0000 | 0.52 | 2.724 | 13 |
| 57 | Cl 19 | 0.0018 0.0026 0.0197 | 0.58 | 3.077 | 13 |
| 58 | Cl 20 | 0.0200 −0.0000 0.0000 | 0.60 | 3.075 | 13 |
| 59 | Cl 20 | 0.0003 0.0200 −0.0000 | 0.57 | 2.746 | 13 |
| 60 | Cl 20 | 0.0018 0.0026 0.0197 | 0.64 | 3.215 | 13 |
| 61 | Cl 21 | 0.0200 −0.0000 0.0000 | 0.68 | 3.348 | 13 |
| 62 | Cl 21 | 0.0003 0.0200 −0.0000 | 0.64 | 3.263 | 13 |
| 63 | Cl 21 | 0.0018 0.0026 0.0197 | 0.85 | 4.061 | 13 |
| 64 | Cl 22 | 0.0200 −0.0000 0.0000 | 0.64 | 3.211 | 13 |
| 65 | Cl 22 | 0.0003 0.0200 −0.0000 | 0.60 | 3.064 | 13 |
| 66 | Cl 22 | 0.0018 0.0026 0.0197 | 0.60 | 2.875 | 13 |
| 67 | Cl 23 | 0.0200 −0.0000 0.0000 | 0.61 | 3.058 | 13 |
| 68 | Cl 23 | 0.0003 0.0200 −0.0000 | 0.59 | 2.885 | 13 |
| 69 | Cl 23 | 0.0018 0.0026 0.0197 | 0.60 | 3.259 | 13 |
| 70 | Cl 24 | 0.0200 −0.0000 0.0000 | 0.47 | 2.400 | 13 |
| 71 | Cl 24 | 0.0003 0.0200 −0.0000 | 0.41 | 2.231 | 13 |
| 72 | Cl 24 | 0.0018 0.0026 0.0197 | 1.11 | 5.303 | 13 |
| 73 | Cl 25 | 0.0200 −0.0000 0.0000 | 0.70 | 3.599 | 13 |
| 74 | Cl 25 | 0.0003 0.0200 −0.0000 | 0.66 | 3.374 | 13 |
| 75 | Cl 25 | 0.0018 0.0026 0.0197 | 0.76 | 4.012 | 13 |
| 76 | Cl 26 | 0.0200 −0.0000 0.0000 | 0.36 | 1.685 | 13 |
| 77 | Cl 26 | 0.0003 0.0200 −0.0000 | 0.56 | 2.833 | 13 |
| 78 | Cl 26 | 0.0018 0.0026 0.0197 | 0.97 | 5.463 | 13 |
| 79 | Cl 27 | 0.0200 −0.0000 0.0000 | 0.45 | 2.355 | 13 |
| 80 | Cl 27 | 0.0003 0.0200 −0.0000 | 0.15 | 0.939 | 13 |
| 81 | Cl 27 | 0.0018 0.0026 0.0197 | 1.52 | 7.630 | 13 |
| 82 | Cl 28 | 0.0200 −0.0000 0.0000 | 0.56 | 2.761 | 13 |
| 83 | Cl 28 | 0.0003 0.0200 −0.0000 | 0.52 | 2.705 | 13 |
| 84 | Cl 28 | 0.0018 0.0026 0.0197 | 0.66 | 3.411 | 13 |
| 85 | Cl 29 | 0.0200 −0.0000 0.0000 | 0.57 | 2.806 | 13 |
| 86 | Cl 29 | 0.0003 0.0200 −0.0000 | 0.56 | 2.775 | 13 |
| 87 | Cl 29 | 0.0018 0.0026 0.0197 | 0.46 | 2.228 | 13 |
| 88 | Cl 30 | 0.0200 −0.0000 0.0000 | 0.66 | 3.310 | 13 |
| 89 | Cl 30 | 0.0003 0.0200 −0.0000 | 0.67 | 3.219 | 13 |
| 90 | Cl 30 | 0.0018 0.0026 0.0197 | 0.74 | 3.514 | 13 |
| 91 | Cl 31 | 0.0200 −0.0000 0.0000 | 0.57 | 2.886 | 13 |
| 92 | Cl 31 | 0.0003 0.0200 −0.0000 | 0.51 | 2.577 | 13 |
| 93 | Cl 31 | 0.0018 0.0026 0.0197 | 0.56 | 2.892 | 13 |
| 94 | Cl 32 | 0.0200 −0.0000 0.0000 | 0.65 | 3.198 | 13 |
| 95 | Cl 32 | 0.0003 0.0200 −0.0000 | 0.60 | 2.933 | 13 |
| 96 | Cl 32 | 0.0018 0.0026 0.0197 | 0.52 | 2.697 | 13 |
| 97 | Cl 33 | 0.0200 −0.0000 0.0000 | 0.19 | 1.124 | 13 |
| 98 | Cl 33 | 0.0003 0.0200 −0.0000 | 0.64 | 2.967 | 13 |
| 99 | Cl 33 | 0.0018 0.0026 0.0197 | 1.37 | 7.053 | 13 |
| 100 | As 34 | 0.0200 −0.0000 0.0000 | 1.82 | 8.842 | 13 |
| 101 | As 34 | 0.0003 0.0200 −0.0000 | 1.97 | 9.380 | 13 |
| 102 | As 34 | 0.0018 0.0026 0.0197 | 0.80 | 4.359 | 13 |
| 103 | As 35 | 0.0200 −0.0000 0.0000 | 1.99 | 9.922 | 13 |
| 104 | As 35 | 0.0003 0.0200 −0.0000 | 1.96 | 10.894 | 13 |
| 105 | As 35 | 0.0018 0.0026 0.0197 | 0.80 | 5.098 | 13 |
| 106 | As 36 | 0.0200 −0.0000 0.0000 | 1.49 | 7.063 | 13 |
| 107 | As 36 | 0.0003 0.0200 −0.0000 | 2.61 | 12.851 | 13 |
| 108 | As 36 | 0.0018 0.0026 0.0197 | 0.78 | 4.144 | 13 |
| 109 | As 37 | 0.0200 −0.0000 0.0000 | 1.37 | 6.988 | 13 |
| 110 | As 37 | 0.0003 0.0200 −0.0000 | 2.13 | 10.298 | 13 |
| 111 | As 37 | 0.0018 0.0026 0.0197 | 1.00 | 5.026 | 13 |
| 112 | As 38 | 0.0200 −0.0000 0.0000 | 1.88 | 9.373 | 13 |
| 113 | As 38 | 0.0003 0.0200 −0.0000 | 1.70 | 8.203 | 13 |
| 114 | As 38 | 0.0018 0.0026 0.0197 | 1.19 | 5.167 | 13 |
| 115 | As 39 | 0.0200 −0.0000 0.0000 | 2.22 | 11.885 | 13 |
| 116 | As 39 | 0.0003 0.0200 −0.0000 | 1.58 | 7.505 | 13 |
| 117 | As 39 | 0.0018 0.0026 0.0197 | 1.02 | 4.912 | 13 |
| 118 | Ba 40 | 0.0200 −0.0000 0.0000 | 0.88 | 4.348 | 13 |
| 119 | Ba 40 | 0.0003 0.0200 −0.0000 | 0.96 | 4.680 | 13 |
| 120 | Ba 40 | 0.0018 0.0026 0.0197 | 0.92 | 4.536 | 13 |
| 121 | Ba 41 | 0.0200 −0.0000 0.0000 | 0.77 | 3.896 | 13 |
| 122 | Ba 41 | 0.0003 0.0200 −0.0000 | 0.82 | 4.031 | 13 |
| 123 | Ba 41 | 0.0018 0.0026 0.0197 | 0.95 | 4.541 | 13 |
| 124 | Ba 42 | 0.0200 −0.0000 0.0000 | 0.67 | 3.368 | 13 |
| 125 | Ba 42 | 0.0003 0.0200 −0.0000 | 1.02 | 5.218 | 13 |
| 126 | Ba 42 | 0.0018 0.0026 0.0197 | 0.71 | 3.766 | 13 |
| 127 | Ba 43 | 0.0200 −0.0000 0.0000 | 0.77 | 3.756 | 13 |
| 128 | Ba 43 | 0.0003 0.0200 −0.0000 | 0.67 | 3.311 | 13 |
| 129 | Ba 43 | 0.0018 0.0026 0.0197 | 1.06 | 5.221 | 13 |
| 130 | Ba 44 | 0.0200 −0.0000 0.0000 | 0.78 | 3.957 | 13 |
| 131 | Ba 44 | 0.0003 0.0200 −0.0000 | 0.85 | 4.240 | 13 |
| 132 | Ba 44 | 0.0018 0.0026 0.0197 | 0.84 | 4.279 | 13 |
| 133 | Ba 45 | 0.0200 −0.0000 0.0000 | 0.89 | 4.471 | 13 |
| 134 | Ba 45 | 0.0003 0.0200 −0.0000 | 0.87 | 4.654 | 13 |
| 135 | Ba 45 | 0.0018 0.0026 0.0197 | 1.00 | 4.934 | 13 |
| 136 | Ba 46 | 0.0200 −0.0000 0.0000 | 0.66 | 3.187 | 13 |
| 137 | Ba 46 | 0.0003 0.0200 −0.0000 | 0.97 | 4.959 | 13 |
| 138 | Ba 46 | 0.0018 0.0026 0.0197 | 0.82 | 3.867 | 13 |
| 139 | Ba 47 | 0.0200 −0.0000 0.0000 | 0.80 | 4.001 | 13 |
| 140 | Ba 47 | 0.0003 0.0200 −0.0000 | 1.01 | 5.168 | 13 |
| 141 | Ba 47 | 0.0018 0.0026 0.0197 | 0.78 | 4.147 | 13 |
| 142 | Ba 48 | 0.0200 −0.0000 0.0000 | 0.82 | 4.057 | 13 |
| 143 | Ba 48 | 0.0003 0.0200 −0.0000 | 0.85 | 4.147 | 13 |
| 144 | Ba 48 | 0.0018 0.0026 0.0197 | 0.97 | 4.626 | 13 |
| 145 | Ba 49 | 0.0200 −0.0000 0.0000 | 0.70 | 3.486 | 13 |
| 146 | Ba 49 | 0.0003 0.0200 −0.0000 | 0.87 | 4.234 | 13 |
| 147 | Ba 49 | 0.0018 0.0026 0.0197 | 1.17 | 5.715 | 13 |
| 148 | Ba 50 | 0.0200 −0.0000 0.0000 | 0.40 | 2.026 | 13 |
| 149 | Ba 50 | 0.0003 0.0200 −0.0000 | 0.69 | 3.238 | 13 |
| 150 | Ba 50 | 0.0018 0.0026 0.0197 | 0.80 | 3.360 | 13 |
| 151 | Ba 51 | 0.0200 −0.0000 0.0000 | 0.63 | 3.545 | 13 |
| 152 | Ba 51 | 0.0003 0.0200 −0.0000 | 0.85 | 4.105 | 13 |
| 153 | Ba 51 | 0.0018 0.0026 0.0197 | 0.86 | 4.311 | 13 |
| 154 | Be 1 | −0.0200 0.0000 −0.0000 | 0.74 | 3.875 | 13 |
| 155 | Be 1 | −0.0003 −0.0200 0.0000 | 1.32 | 6.423 | 13 |
| 156 | Be 1 | −0.0018 −0.0026 −0.0197 | 1.10 | 5.486 | 13 |
| 157 | Be 2 | −0.0200 0.0000 −0.0000 | 1.79 | 8.666 | 13 |
| 158 | Be 2 | −0.0003 −0.0200 0.0000 | 1.87 | 9.312 | 13 |
| 159 | Be 2 | −0.0018 −0.0026 −0.0197 | 0.83 | 4.444 | 13 |
| 160 | Mg 3 | −0.0200 0.0000 −0.0000 | 1.00 | 5.159 | 13 |
| 161 | Mg 3 | −0.0003 −0.0200 0.0000 | 0.84 | 4.012 | 13 |
| 162 | Mg 3 | −0.0018 −0.0026 −0.0197 | 1.40 | 7.170 | 13 |
| 163 | Mg 4 | −0.0200 0.0000 −0.0000 | 0.94 | 4.683 | 13 |
| 164 | Mg 4 | −0.0003 −0.0200 0.0000 | 1.28 | 6.382 | 13 |
| 165 | Mg 4 | −0.0018 −0.0026 −0.0197 | 1.35 | 6.367 | 13 |
| 166 | Mg 5 | −0.0200 0.0000 −0.0000 | 0.88 | 4.101 | 13 |
| 167 | Mg 5 | −0.0003 −0.0200 0.0000 | 1.17 | 6.273 | 13 |
| 168 | Mg 5 | −0.0018 −0.0026 −0.0197 | 1.05 | 5.460 | 13 |
| 169 | Mg 6 | −0.0200 0.0000 −0.0000 | 1.04 | 5.265 | 13 |
| 170 | Mg 6 | −0.0003 −0.0200 0.0000 | 1.26 | 6.507 | 13 |
| 171 | Mg 6 | −0.0018 −0.0026 −0.0197 | 1.36 | 6.831 | 13 |
| 172 | Mg 7 | −0.0200 0.0000 −0.0000 | 1.17 | 5.901 | 13 |
| 173 | Mg 7 | −0.0003 −0.0200 0.0000 | 1.08 | 5.274 | 13 |
| 174 | Mg 7 | −0.0018 −0.0026 −0.0197 | 1.31 | 6.908 | 13 |
| 175 | Mg 8 | −0.0200 0.0000 −0.0000 | 1.15 | 5.553 | 13 |
| 176 | Mg 8 | −0.0003 −0.0200 0.0000 | 1.04 | 5.116 | 13 |
| 177 | Mg 8 | −0.0018 −0.0026 −0.0197 | 1.78 | 8.898 | 13 |
| 178 | Mg 9 | −0.0200 0.0000 −0.0000 | 1.07 | 6.159 | 13 |
| 179 | Mg 9 | −0.0003 −0.0200 0.0000 | 1.44 | 6.635 | 13 |
| 180 | Mg 9 | −0.0018 −0.0026 −0.0197 | 1.48 | 7.663 | 13 |
| 181 | Cl 10 | −0.0200 0.0000 −0.0000 | 0.60 | 3.104 | 13 |
| 182 | Cl 10 | −0.0003 −0.0200 0.0000 | 0.37 | 1.834 | 13 |
| 183 | Cl 10 | −0.0018 −0.0026 −0.0197 | 1.22 | 5.743 | 13 |
| 184 | Cl 11 | −0.0200 0.0000 −0.0000 | 0.41 | 1.997 | 13 |
| 185 | Cl 11 | −0.0003 −0.0200 0.0000 | 0.61 | 3.102 | 13 |
| 186 | Cl 11 | −0.0018 −0.0026 −0.0197 | 0.73 | 3.971 | 13 |
| 187 | Cl 12 | −0.0200 0.0000 −0.0000 | 0.58 | 2.926 | 13 |
| 188 | Cl 12 | −0.0003 −0.0200 0.0000 | 0.58 | 2.804 | 13 |
| 189 | Cl 12 | −0.0018 −0.0026 −0.0197 | 0.52 | 2.515 | 13 |
| 190 | Cl 13 | −0.0200 0.0000 −0.0000 | 0.60 | 2.965 | 13 |
| 191 | Cl 13 | −0.0003 −0.0200 0.0000 | 0.50 | 2.625 | 13 |
| 192 | Cl 13 | −0.0018 −0.0026 −0.0197 | 0.65 | 3.289 | 13 |
| 193 | Cl 14 | −0.0200 0.0000 −0.0000 | 0.54 | 2.671 | 13 |
| 194 | Cl 14 | −0.0003 −0.0200 0.0000 | 0.53 | 2.630 | 13 |
| 195 | Cl 14 | −0.0018 −0.0026 −0.0197 | 0.37 | 1.908 | 13 |
| 196 | Cl 15 | −0.0200 0.0000 −0.0000 | 0.56 | 2.730 | 13 |
| 197 | Cl 15 | −0.0003 −0.0200 0.0000 | 0.56 | 2.746 | 13 |
| 198 | Cl 15 | −0.0018 −0.0026 −0.0197 | 0.52 | 2.444 | 13 |
| 199 | Cl 16 | −0.0200 0.0000 −0.0000 | 0.36 | 1.696 | 13 |
| 200 | Cl 16 | −0.0003 −0.0200 0.0000 | 0.52 | 2.641 | 13 |
| 201 | Cl 16 | −0.0018 −0.0026 −0.0197 | 1.14 | 6.030 | 13 |
| 202 | Cl 17 | −0.0200 0.0000 −0.0000 | 0.53 | 2.771 | 13 |
| 203 | Cl 17 | −0.0003 −0.0200 0.0000 | 0.39 | 1.902 | 13 |
| 204 | Cl 17 | −0.0018 −0.0026 −0.0197 | 0.87 | 4.045 | 13 |
| 205 | Cl 18 | −0.0200 0.0000 −0.0000 | 0.63 | 3.183 | 13 |
| 206 | Cl 18 | −0.0003 −0.0200 0.0000 | 0.68 | 3.446 | 13 |
| 207 | Cl 18 | −0.0018 −0.0026 −0.0197 | 0.70 | 3.217 | 13 |
| 208 | Cl 19 | −0.0200 0.0000 −0.0000 | 0.63 | 3.202 | 13 |
| 209 | Cl 19 | −0.0003 −0.0200 0.0000 | 0.57 | 2.700 | 13 |
| 210 | Cl 19 | −0.0018 −0.0026 −0.0197 | 0.64 | 3.021 | 13 |
| 211 | Cl 20 | −0.0200 0.0000 −0.0000 | 0.63 | 3.070 | 13 |
| 212 | Cl 20 | −0.0003 −0.0200 0.0000 | 0.53 | 2.747 | 13 |
| 213 | Cl 20 | −0.0018 −0.0026 −0.0197 | 0.65 | 3.249 | 13 |
| 214 | Cl 21 | −0.0200 0.0000 −0.0000 | 0.65 | 3.347 | 13 |
| 215 | Cl 21 | −0.0003 −0.0200 0.0000 | 0.67 | 3.270 | 13 |
| 216 | Cl 21 | −0.0018 −0.0026 −0.0197 | 0.77 | 4.068 | 13 |
| 217 | Cl 22 | −0.0200 0.0000 −0.0000 | 0.64 | 3.208 | 13 |
| 218 | Cl 22 | −0.0003 −0.0200 0.0000 | 0.63 | 3.065 | 13 |
| 219 | Cl 22 | −0.0018 −0.0026 −0.0197 | 0.54 | 2.816 | 13 |
| 220 | Cl 23 | −0.0200 0.0000 −0.0000 | 0.62 | 3.060 | 13 |
| 221 | Cl 23 | −0.0003 −0.0200 0.0000 | 0.56 | 2.892 | 13 |
| 222 | Cl 23 | −0.0018 −0.0026 −0.0197 | 0.70 | 3.238 | 13 |
| 223 | Cl 24 | −0.0200 0.0000 −0.0000 | 0.51 | 2.499 | 13 |
| 224 | Cl 24 | −0.0003 −0.0200 0.0000 | 0.48 | 2.212 | 13 |
| 225 | Cl 24 | −0.0018 −0.0026 −0.0197 | 1.07 | 5.616 | 13 |
| 226 | Cl 25 | −0.0200 0.0000 −0.0000 | 0.74 | 3.603 | 13 |
| 227 | Cl 25 | −0.0003 −0.0200 0.0000 | 0.69 | 3.375 | 13 |
| 228 | Cl 25 | −0.0018 −0.0026 −0.0197 | 0.84 | 3.989 | 13 |
| 229 | Cl 26 | −0.0200 0.0000 −0.0000 | 0.30 | 1.611 | 13 |
| 230 | Cl 26 | −0.0003 −0.0200 0.0000 | 0.57 | 2.857 | 13 |
| 231 | Cl 26 | −0.0018 −0.0026 −0.0197 | 1.13 | 5.041 | 13 |
| 232 | Cl 27 | −0.0200 0.0000 −0.0000 | 0.51 | 2.439 | 13 |
| 233 | Cl 27 | −0.0003 −0.0200 0.0000 | 0.23 | 0.940 | 13 |
| 234 | Cl 27 | −0.0018 −0.0026 −0.0197 | 1.58 | 7.893 | 13 |
| 235 | Cl 28 | −0.0200 0.0000 −0.0000 | 0.54 | 2.756 | 13 |
| 236 | Cl 28 | −0.0003 −0.0200 0.0000 | 0.56 | 2.691 | 13 |
| 237 | Cl 28 | −0.0018 −0.0026 −0.0197 | 0.71 | 3.419 | 13 |
| 238 | Cl 29 | −0.0200 0.0000 −0.0000 | 0.56 | 2.806 | 13 |
| 239 | Cl 29 | −0.0003 −0.0200 0.0000 | 0.55 | 2.786 | 13 |
| 240 | Cl 29 | −0.0018 −0.0026 −0.0197 | 0.43 | 2.201 | 13 |
| 241 | Cl 30 | −0.0200 0.0000 −0.0000 | 0.67 | 3.328 | 13 |
| 242 | Cl 30 | −0.0003 −0.0200 0.0000 | 0.62 | 3.231 | 13 |
| 243 | Cl 30 | −0.0018 −0.0026 −0.0197 | 0.67 | 3.565 | 13 |
| 244 | Cl 31 | −0.0200 0.0000 −0.0000 | 0.59 | 2.895 | 13 |
| 245 | Cl 31 | −0.0003 −0.0200 0.0000 | 0.53 | 2.605 | 13 |
| 246 | Cl 31 | −0.0018 −0.0026 −0.0197 | 0.60 | 2.902 | 13 |
| 247 | Cl 32 | −0.0200 0.0000 −0.0000 | 0.63 | 3.204 | 13 |
| 248 | Cl 32 | −0.0003 −0.0200 0.0000 | 0.58 | 2.982 | 13 |
| 249 | Cl 32 | −0.0018 −0.0026 −0.0197 | 0.54 | 2.659 | 13 |
| 250 | Cl 33 | −0.0200 0.0000 −0.0000 | 0.26 | 1.105 | 13 |
| 251 | Cl 33 | −0.0003 −0.0200 0.0000 | 0.57 | 3.076 | 13 |
| 252 | Cl 33 | −0.0018 −0.0026 −0.0197 | 1.35 | 6.540 | 13 |
| 253 | As 34 | −0.0200 0.0000 −0.0000 | 1.66 | 8.606 | 13 |
| 254 | As 34 | −0.0003 −0.0200 0.0000 | 1.81 | 9.503 | 13 |
| 255 | As 34 | −0.0018 −0.0026 −0.0197 | 0.97 | 4.491 | 13 |
| 256 | As 35 | −0.0200 0.0000 −0.0000 | 1.96 | 9.844 | 13 |
| 257 | As 35 | −0.0003 −0.0200 0.0000 | 2.39 | 10.875 | 13 |
| 258 | As 35 | −0.0018 −0.0026 −0.0197 | 1.25 | 5.155 | 13 |
| 259 | As 36 | −0.0200 0.0000 −0.0000 | 1.35 | 7.198 | 13 |
| 260 | As 36 | −0.0003 −0.0200 0.0000 | 2.57 | 13.050 | 13 |
| 261 | As 36 | −0.0018 −0.0026 −0.0197 | 0.88 | 4.182 | 13 |
| 262 | As 37 | −0.0200 0.0000 −0.0000 | 1.39 | 6.850 | 13 |
| 263 | As 37 | −0.0003 −0.0200 0.0000 | 1.99 | 10.334 | 13 |
| 264 | As 37 | −0.0018 −0.0026 −0.0197 | 0.99 | 4.992 | 13 |
| 265 | As 38 | −0.0200 0.0000 −0.0000 | 1.91 | 9.586 | 13 |
| 266 | As 38 | −0.0003 −0.0200 0.0000 | 1.56 | 8.137 | 13 |
| 267 | As 38 | −0.0018 −0.0026 −0.0197 | 0.86 | 5.072 | 13 |
| 268 | As 39 | −0.0200 0.0000 −0.0000 | 2.47 | 11.600 | 13 |
| 269 | As 39 | −0.0003 −0.0200 0.0000 | 1.40 | 7.385 | 13 |
| 270 | As 39 | −0.0018 −0.0026 −0.0197 | 0.93 | 4.875 | 13 |
| 271 | Ba 40 | −0.0200 0.0000 −0.0000 | 0.86 | 4.360 | 13 |
| 272 | Ba 40 | −0.0003 −0.0200 0.0000 | 0.92 | 4.679 | 13 |
| 273 | Ba 40 | −0.0018 −0.0026 −0.0197 | 0.90 | 4.524 | 13 |
| 274 | Ba 41 | −0.0200 0.0000 −0.0000 | 0.79 | 3.887 | 13 |
| 275 | Ba 41 | −0.0003 −0.0200 0.0000 | 0.79 | 3.993 | 13 |
| 276 | Ba 41 | −0.0018 −0.0026 −0.0197 | 0.87 | 4.538 | 13 |
| 277 | Ba 42 | −0.0200 0.0000 −0.0000 | 0.69 | 3.422 | 13 |
| 278 | Ba 42 | −0.0003 −0.0200 0.0000 | 1.06 | 5.176 | 13 |
| 279 | Ba 42 | −0.0018 −0.0026 −0.0197 | 0.79 | 3.710 | 13 |
| 280 | Ba 43 | −0.0200 0.0000 −0.0000 | 0.72 | 3.681 | 13 |
| 281 | Ba 43 | −0.0003 −0.0200 0.0000 | 0.65 | 3.285 | 13 |
| 282 | Ba 43 | −0.0018 −0.0026 −0.0197 | 1.04 | 5.268 | 13 |
| 283 | Ba 44 | −0.0200 0.0000 −0.0000 | 0.80 | 3.954 | 13 |
| 284 | Ba 44 | −0.0003 −0.0200 0.0000 | 0.85 | 4.260 | 13 |
| 285 | Ba 44 | −0.0018 −0.0026 −0.0197 | 0.87 | 4.275 | 13 |
| 286 | Ba 45 | −0.0200 0.0000 −0.0000 | 0.89 | 4.460 | 13 |
| 287 | Ba 45 | −0.0003 −0.0200 0.0000 | 0.99 | 4.637 | 13 |
| 288 | Ba 45 | −0.0018 −0.0026 −0.0197 | 0.97 | 4.923 | 13 |
| 289 | Ba 46 | −0.0200 0.0000 −0.0000 | 0.63 | 3.246 | 13 |
| 290 | Ba 46 | −0.0003 −0.0200 0.0000 | 1.01 | 4.942 | 13 |
| 291 | Ba 46 | −0.0018 −0.0026 −0.0197 | 0.73 | 3.859 | 13 |
| 292 | Ba 47 | −0.0200 0.0000 −0.0000 | 0.78 | 3.902 | 13 |
| 293 | Ba 47 | −0.0003 −0.0200 0.0000 | 1.06 | 5.204 | 13 |
| 294 | Ba 47 | −0.0018 −0.0026 −0.0197 | 0.88 | 4.151 | 13 |
| 295 | Ba 48 | −0.0200 0.0000 −0.0000 | 0.80 | 4.064 | 13 |
| 296 | Ba 48 | −0.0003 −0.0200 0.0000 | 0.80 | 4.126 | 13 |
| 297 | Ba 48 | −0.0018 −0.0026 −0.0197 | 0.89 | 4.628 | 13 |
| 298 | Ba 49 | −0.0200 0.0000 −0.0000 | 0.69 | 3.488 | 13 |
| 299 | Ba 49 | −0.0003 −0.0200 0.0000 | 0.82 | 4.225 | 13 |
| 300 | Ba 49 | −0.0018 −0.0026 −0.0197 | 1.14 | 5.813 | 13 |
| 301 | Ba 50 | −0.0200 0.0000 −0.0000 | 0.42 | 2.090 | 13 |
| 302 | Ba 50 | −0.0003 −0.0200 0.0000 | 0.62 | 3.309 | 13 |
| 303 | Ba 50 | −0.0018 −0.0026 −0.0197 | 0.55 | 3.389 | 13 |
| 304 | Ba 51 | −0.0200 0.0000 −0.0000 | 0.78 | 3.508 | 13 |
| 305 | Ba 51 | −0.0003 −0.0200 0.0000 | 0.78 | 4.075 | 13 |
| 306 | Ba 51 | −0.0018 −0.0026 −0.0197 | 0.85 | 4.250 | 13 |

## The run that the report quotes

```
DAV:   7    -0.702654412321E+03    0.18194E-04   -0.60286E-04  2776   0.668E-02    0.490E-02
DAV:   8    -0.702654398827E+03    0.13494E-04   -0.14948E-04  3008   0.363E-02    0.414E-02
DAV:   9    -0.702654390359E+03    0.84676E-05   -0.55581E-05  2616   0.174E-02    0.256E-02
DAV:  10    -0.702654382458E+03    0.79015E-05   -0.12902E-05  2336   0.131E-02    0.160E-02
DAV:  11    -0.702654375144E+03    0.73138E-05   -0.22822E-05  2304   0.170E-02    0.103E-02
DAV:  12    -0.702654376963E+03   -0.18188E-05   -0.29383E-05  2520   0.992E-03    0.802E-03
DAV:  13    -0.702654377101E+03   -0.13875E-06   -0.13435E-06  1496   0.422E-03
   1 F= -.70265438E+03 E0= -.70265438E+03  d E =-.118311E-11
```

```
  FREE ENERGIE OF THE ION-ELECTRON SYSTEM (eV)
  ---------------------------------------------------
  free  energy   TOTEN  =      -702.65437710 eV

  energy  without entropy=     -702.65437710  energy(sigma->0) =     -702.65437710
 POSITION                                       TOTAL-FORCE (eV/Angst)
 -----------------------------------------------------------------------------------
      1.64145      5.36121      8.07783        -0.005603     -0.015179      0.002659
      3.15370      3.43860      8.75592        -0.040369     -0.101409      0.004406
      3.09141     11.79026      9.61273        -0.002540      0.008848     -0.002407
      1.81675      9.68724      7.68624        -0.003484      0.003249      0.002147
      6.61625      9.22755      9.90191         0.006128     -0.002502     -0.000079
      5.52891     11.19602      7.62497        -0.000535      0.005399     -0.002261
      6.27520      1.99180      9.47927        -0.001808      0.006286     -0.004955
      5.18898      7.50242      7.52912        -0.017118     -0.040431      0.018940
      2.73486      7.43738      9.60776         0.017672     -0.043382     -0.022833
      6.40709     10.57391      5.51546        -0.000717     -0.001756      0.002921
      5.80096      8.67701     12.13884         0.000177     -0.000810     -0.003195
      6.37734      8.98116      2.03984        -0.000566      0.000466      0.000859
      7.90762      6.57639     16.83047         0.000381     -0.000563     -0.000749
      7.94780     10.07817     15.55646         0.000150     -0.000207     -0.001064
      2.74654      8.99589      2.07288         0.000487      0.000006      0.001430
      3.23861     11.79463     12.00038         0.001030     -0.003011     -0.002301
      2.49729     10.42547      5.48229        -0.001321     -0.001477      0.003132
      6.36092      5.44460      3.02598        -0.000204      0.001393      0.002047
      6.29245      2.06741      4.21899        -0.000179      0.000694      0.000706
      4.36524      6.54882     16.84684         0.000510     -0.000203     -0.000033
      4.44170     13.64881     14.81030        -0.000664     -0.000248     -0.001405
      8.07248     13.57014     14.57486        -0.000102     -0.000163     -0.000651
      2.70706      5.51719      2.98454         0.000187      0.000650      0.001891
      5.68864      2.53507     11.74869        -0.000087      0.000232      0.000941
      2.81541      2.05627      4.08053         0.000652      0.000161      0.000516
      1.29460      4.79171      6.03111        -0.002923      0.002806      0.003678
      1.81574      7.91789     11.69355         0.002650      0.001520     -0.002111
      2.61497      0.72338      0.85206        -0.000504      0.000348      0.001035
      4.36814     10.08084     15.59373        -0.000404     -0.000434     -0.000521
      7.98406      5.23415     13.59603        -0.000103     -0.000029     -0.002047
      6.24357      0.73255      0.86610         0.000492      0.000032      0.000882
      4.36469      5.42046     13.37518        -0.000468      0.000832      0.000960
      4.75336      7.46667      5.21367        -0.000335     -0.003518      0.008330
      7.70606     11.44963      9.19485        -0.002671     -0.008893      0.005705
      4.15460      9.46386      8.88997        -0.000222     -0.013253      0.010007
      3.99562      5.42219      8.60969         0.051099      0.258708      0.002213
      4.17928      1.70438      7.91628         0.003012     -0.027498     -0.003353
      7.72300      7.45356      8.13613         0.004484     -0.005766     -0.008041
      1.08858      3.62778      9.41465        -0.010963     -0.010192      0.002968
      6.08730      4.16723     15.77551        -0.000399     -0.001419     -0.000124
      4.58753     11.34464      3.14557         0.000156      0.001176     -0.002391
      6.11509     11.50480     13.37146         0.001125      0.002753      0.002454
      1.07896      1.56715      6.51621        -0.000204      0.001461      0.000953
      4.55286      6.70197      0.80642         0.000355     -0.000253      0.000093
      0.89732      3.14404      1.91117         0.000035      0.002701     -0.000492
      4.47718      4.33976      5.36295        -0.000493     -0.006216     -0.007355
      2.58715      3.06275     12.41900         0.000623      0.001835     -0.002594
      2.58135     12.37492     16.93042        -0.000868     -0.001093     -0.002230
      2.57776      7.68032     14.61169        -0.000023     -0.001395      0.000706
      0.86998      7.69130      4.40306         0.000549     -0.002199     -0.008281
      6.39886      5.72578     10.96783         0.003924     -0.008058     -0.001106
 -----------------------------------------------------------------------------------
    total drift:                                0.001753     -0.000197      0.001597
```

## Frequencies at the wave vectors that the supercell holds, in THz

Further known sources of error: the phonons' missing dipole–dipole term.
